# A swap for S1: LiGaPdI4

Its self-consistent runs, the preliminary ones and those for corrections included. Energies and band edges depend on the cutoff and k-points, and different programs and functionals share no zero. A gap that is reported also takes in k-points off these meshes
| Program | Functional | Cutoff (eV) | Cell | Å³/atom | k-points | Energy (eV) | Band edges on its mesh (eV) | Pressure (GPa) | Largest force (eV/Å) |
| --- | --- | --- | --- | --- | --- | --- | --- | --- | --- |
| Our DFT code | r2scan+rvv10 | 500 | Li4Pd4Ga4I16 | 30.768 | 6 | −164347.24447 | 6.2511 7.0514 | −0.312 | 0.0392 |
| Our DFT code | r2scan+rvv10 | 500 | Li4Pd4Ga4I16 | 30.325 | 9 | −164347.26432 | 6.4394 7.2242 | −0.001 | 0.0010 |
| Our DFT code | r2scan+rvv10 | 500 | Li4Pd4Ga4I16 | 30.325 | 15 | −164347.26448 | 6.4394 7.2242 | −0.001 | 0.0010 |
| Our DFT code | r2scan+rvv10 | 500 | Li4Pd4Ga4I16 | 30.325 | 12 | −164347.26441 | 6.4394 7.2242 | −0.001 | 0.0011 |
| Our DFT code | r2scan+rvv10 | 500 | Pd12Li12Ga12I48 | 30.325 | 4 | −493039.90555 | 6.9086 7.1243 | 0.161 | 0.0200 |
| Our DFT code | r2scan+rvv10 (spin) | 500 | Pd12Li12Ga12I48 | 30.325 | 4 | −493039.90555 | 6.9087 7.1243 | 0.161 | 0.0200 |
| Our DFT code | r2scan+rvv10 | 500 | Li12Ga12Pd12I48 | 30.325 | 4 | −493040.53729 | 6.6785 7.1463 | 0.108 | 0.0078 |
| Our DFT code | r2scan+rvv10 (spin) | 500 | Li12Ga12Pd12I48 | 30.325 | 4 | −493040.53729 | 6.6785 7.1463 | 0.108 | 0.0078 |
| Our DFT code | r2scan+rvv10 | 500 | Pd12Li12Ga12I48 | 30.325 | 4 | −493039.81264 | 7.0281 7.1229 | 0.132 | 0.0105 |
| Our DFT code | r2scan+rvv10 (spin) | 500 | Pd12Li12Ga12I48 | 30.325 | 4 | −493039.85725 | 6.9889 7.0735 | 0.139 | 0.2331 |
| Our DFT code | r2scan+rvv10 (spin) | 500 | Pd12Li12Ga12I48 | 30.325 | 4 | −493039.97634 | 7.0895 7.1817 | 0.081 | 0.0242 |
| Our DFT code | r2scan+rvv10 | 500 | Li4Pd4Ga4I16 | 30.325 | 8 | −164347.26495 | 6.4392 7.2241 | −0.001 | 0.0025 |
| Our DFT code | r2scan+rvv10 | 500 | Li4Pd4Ga4I16 | 30.325 | 9 | −164347.26432 | 6.4394 7.2242 |  |  |
| Our DFT code | r2scan+rvv10 | 500 | Li4Pd4Ga4I16 | 30.325 | 23 | −164347.26448 | 6.4394 7.2242 | −0.001 | 0.0010 |
| Our DFT code | r2scan+rvv10 | 500 | Li12Ga12Pd12I48 | 30.325 | 13 | −493040.53724 | 6.6783 7.1466 | 0.109 | 0.0075 |
| Our DFT code | r2scan+rvv10 | 500 | Li12Pd12Ga12I48 | 30.325 | 4 | −493041.79473 | 6.4392 7.2234 | −0.003 | 0.0104 |
